# A search under pressure: Na2Cu4TeCl8

DFT here is VASP in r²SCAN+rVV10.

P1 at 1 GPa, as DFT relaxed it:
Cc; a 9.706, b 10.049, c 13.157, α 90.0, β 100.2, γ 90.0
Na 4a 0.799 0.038 0.824
Na 4a 0.496 0.229 0.566
Cu 4a 0.499 0.844 0.537
Cu 4a 0.421 0.039 0.292
Cu 4a 0.556 0.262 0.858
Cu 4a 0.304 0.822 0.345
Te 4a 0.399 0.640 0.592
Cl 4a 0.355 0.993 0.942
Cl 4a 0.391 0.317 0.734
Cl 4a 0.712 0.816 0.480
Cl 4a 0.591 0.600 0.742
Cl 4a 0.559 0.006 0.180
Cl 4a 0.266 0.214 0.220
Cl 4a 0.023 0.988 0.484
Cl 4a 0.677 0.834 0.931
Na has 7 or 8 Te/Cl at 2.74–3.50 Å; Cu has 2 to 4 Te/Cl at 2.14–2.44 Å; Te–Cl contacts of 2.50–2.75 Å.

VASP's OSZICAR for P1 at 1 GPa, and the stress from its OUTCAR, to which the script adds a correction for the finite basis (the Pulay stress):
       N       E                     dE             d eps       ncg     rms          rms(c)
DAV:   1    -0.271139605471E+03   -0.27114E+03   -0.15284E+01  6464   0.262E+01    0.134E+01
DAV:   2    -0.269907577056E+03    0.12320E+01   -0.14246E+01  4880   0.468E+01    0.964E+00
DAV:   3    -0.269639239760E+03    0.26834E+00   -0.28139E+00  6072   0.155E+01    0.385E+00
DAV:   4    -0.269675416519E+03   -0.36177E-01   -0.59098E-01  6280   0.688E+00    0.292E+00
DAV:   5    -0.269673589364E+03    0.18272E-02   -0.15503E-01  6448   0.279E+00    0.879E-01
DAV:   6    -0.269674808795E+03   -0.12194E-02   -0.46797E-02  7016   0.229E+00    0.497E-01
DAV:   7    -0.269674226121E+03    0.58267E-03   -0.86172E-03  6008   0.109E+00    0.342E-01
DAV:   8    -0.269674419023E+03   -0.19290E-03   -0.38422E-03  6720   0.428E-01    0.317E-01
DAV:   9    -0.269674322312E+03    0.96711E-04   -0.11263E-03  6776   0.273E-01    0.154E-01
DAV:  10    -0.269674283690E+03    0.38622E-04   -0.32751E-04  6528   0.144E-01    0.886E-02
DAV:  11    -0.269674249613E+03    0.34077E-04   -0.59391E-05  4288   0.440E-02    0.653E-02
DAV:  12    -0.269674222396E+03    0.27217E-04   -0.38715E-05  4912   0.533E-02    0.432E-02
DAV:  13    -0.269674210387E+03    0.12009E-04   -0.39977E-05  4024   0.495E-02    0.169E-02
DAV:  14    -0.269674207738E+03    0.26491E-05   -0.62989E-06  2688   0.169E-02
   1 F= -.26967421E+03 E0= -.26967421E+03  d E =-.130681E-16
  in kB       7.17159     7.05928     7.32288     0.00000    -0.00000    -0.05513
  external pressure =        7.18 kB  Pullay stress =        0.00 kB

S29 at 1 GPa, as DFT relaxed it:
P1; a 6.879, b 6.932, c 7.571, α 74.1, β 74.7, γ 66.4
Na 0.602 0.954 0.637
Na 0.051 0.205 0.451
Cu 0.911 0.685 0.122
Cu 0.457 0.576 0.497
Cu 0.098 0.334 0.901
Cu 0.504 0.512 0.158
Te 0.001 0.009 0.997
Cl 0.766 0.637 0.431
Cl 0.258 0.827 0.709
Cl 0.730 0.193 0.292
Cl 0.294 0.838 0.236
Cl 0.244 0.391 0.116
Cl 0.268 0.359 0.602
Cl 0.724 0.194 0.783
Cl 0.759 0.622 0.917
Na has 6 or 7 Cl at 2.70–3.05 Å; Cu has 4 Te/Cl at 2.23–2.47 Å; Te–Cl contacts of 2.55–2.75 Å.

VASP's OSZICAR for S29 at 1 GPa, and the stress from its OUTCAR, to which the script adds a correction for the finite basis (the Pulay stress):
       N       E                     dE             d eps       ncg     rms          rms(c)
DAV:   1    -0.135432591974E+03   -0.13543E+03   -0.64803E+00  5992   0.202E+01    0.815E+00
DAV:   2    -0.135188554120E+03    0.24404E+00   -0.68561E+00  5176   0.384E+01    0.701E+00
DAV:   3    -0.134876377356E+03    0.31218E+00   -0.24719E+00  5944   0.182E+01    0.251E+00
DAV:   4    -0.134874866911E+03    0.15104E-02   -0.28073E-01  6160   0.715E+00    0.153E+00
DAV:   5    -0.134878866820E+03   -0.39999E-02   -0.58566E-02  7496   0.205E+00    0.936E-01
DAV:   6    -0.134877323582E+03    0.15432E-02   -0.24288E-02  6024   0.254E+00    0.294E-01
DAV:   7    -0.134876918198E+03    0.40538E-03   -0.40817E-03  5920   0.111E+00    0.150E-01
DAV:   8    -0.134876888587E+03    0.29611E-04   -0.63322E-04  6312   0.190E-01    0.127E-01
DAV:   9    -0.134876823636E+03    0.64951E-04   -0.29982E-04  7224   0.258E-01    0.675E-02
DAV:  10    -0.134876769764E+03    0.53871E-04   -0.14236E-04  6184   0.186E-01    0.296E-02
DAV:  11    -0.134876759010E+03    0.10755E-04   -0.38290E-05  4544   0.876E-02    0.201E-02
DAV:  12    -0.134876753741E+03    0.52687E-05   -0.69406E-06  2744   0.416E-02    0.126E-02
DAV:  13    -0.134876743163E+03    0.10578E-04   -0.79388E-06  3056   0.307E-02    0.377E-03
DAV:  14    -0.134876742024E+03    0.11388E-05   -0.35278E-06  2704   0.181E-02
   1 F= -.13487674E+03 E0= -.13487674E+03  d E =-.196974E-12
  in kB       7.67608     7.77627     7.70952     0.07740    -0.01595     0.08643
  external pressure =        7.72 kB  Pullay stress =        0.00 kB

S23 at 1 GPa, as DFT relaxed it:
P1; a 6.873, b 6.928, c 7.576, α 74.2, β 74.7, γ 66.3
Na 0.255 0.354 0.775
Na 0.704 0.604 0.589
Cu 0.848 0.981 0.727
Cu 0.396 0.871 0.103
Cu 0.208 0.222 0.325
Cu 0.803 0.044 0.067
Te 0.305 0.547 0.228
Cl 0.548 0.934 0.308
Cl 0.062 0.166 0.110
Cl 0.048 0.730 0.515
Cl 0.582 0.362 0.444
Cl 0.038 0.198 0.623
Cl 0.014 0.718 0.988
Cl 0.576 0.364 0.934
Cl 0.540 0.919 0.795
Na has 6 or 7 Cl at 2.70–3.03 Å; Cu has 4 Te/Cl at 2.23–2.47 Å; Te–Cl contacts of 2.54–2.75 Å.

VASP's OSZICAR for S23 at 1 GPa, and the stress from its OUTCAR, to which the script adds a correction for the finite basis (the Pulay stress):
       N       E                     dE             d eps       ncg     rms          rms(c)
DAV:   1    -0.135434503613E+03   -0.13543E+03   -0.64976E+00  5944   0.201E+01    0.819E+00
DAV:   2    -0.135186415792E+03    0.24809E+00   -0.69882E+00  5128   0.382E+01    0.701E+00
DAV:   3    -0.134872664948E+03    0.31375E+00   -0.23557E+00  6000   0.178E+01    0.247E+00
DAV:   4    -0.134872552859E+03    0.11209E-03   -0.26705E-01  6120   0.703E+00    0.153E+00
DAV:   5    -0.134876681278E+03   -0.41284E-02   -0.54051E-02  7400   0.184E+00    0.894E-01
DAV:   6    -0.134874991839E+03    0.16894E-02   -0.23006E-02  6008   0.244E+00    0.280E-01
DAV:   7    -0.134874660719E+03    0.33112E-03   -0.36768E-03  6072   0.103E+00    0.151E-01
DAV:   8    -0.134874618197E+03    0.42522E-04   -0.56300E-04  6376   0.200E-01    0.126E-01
DAV:   9    -0.134874546299E+03    0.71899E-04   -0.29919E-04  7280   0.245E-01    0.651E-02
DAV:  10    -0.134874501357E+03    0.44942E-04   -0.13446E-04  6080   0.181E-01    0.298E-02
DAV:  11    -0.134874492464E+03    0.88931E-05   -0.32379E-05  4480   0.783E-02    0.205E-02
DAV:  12    -0.134874486224E+03    0.62394E-05   -0.64729E-06  2720   0.418E-02    0.128E-02
DAV:  13    -0.134874476194E+03    0.10030E-04   -0.74643E-06  2952   0.304E-02    0.368E-03
DAV:  14    -0.134874475346E+03    0.84869E-06   -0.34732E-06  2704   0.158E-02
   1 F= -.13487448E+03 E0= -.13487448E+03  d E =-.588411E-12
  in kB       8.22165     8.14221     8.02388    -0.02055     0.05437     0.08042
  external pressure =        8.13 kB  Pullay stress =        0.00 kB

S777 at 1 GPa, as DFT relaxed it:
P1; a 3.687, b 8.840, c 9.875, α 94.0, β 100.6, γ 91.6
Na 0.897 0.081 0.826
Na 0.041 0.849 0.129
Cu 0.403 0.544 0.812
Cu 0.777 0.763 0.528
Cu 0.237 0.221 0.516
Cu 0.610 0.464 0.258
Te 0.032 0.338 0.119
Cl 0.466 0.959 0.973
Cl 0.370 0.291 0.753
Cl 0.974 0.581 0.955
Cl 0.834 0.027 0.551
Cl 0.683 0.400 0.481
Cl 0.335 0.715 0.653
Cl 0.123 0.128 0.279
Cl 0.622 0.723 0.294
Na has 6 Te/Cl at 2.60–3.50 Å; Cu has 4 or 5 Te/Cl at 2.24–2.61 Å; Te–Cl contacts of 2.52–2.77 Å.

VASP's OSZICAR for S777 at 1 GPa, and the stress from its OUTCAR, to which the script adds a correction for the finite basis (the Pulay stress):
       N       E                     dE             d eps       ncg     rms          rms(c)
DAV:   1     0.122536116344E+04    0.12254E+04   -0.59044E+04 23704   0.168E+03
DAV:   2     0.137181455186E+02   -0.12116E+04   -0.11349E+04 28424   0.463E+02
DAV:   3    -0.150722546677E+03   -0.16444E+03   -0.15802E+03 30560   0.179E+02
DAV:   4    -0.166547446607E+03   -0.15825E+02   -0.15619E+02 37472   0.609E+01
DAV:   5    -0.167058536208E+03   -0.51109E+00   -0.50807E+00 30848   0.107E+01
DAV:   6    -0.167099946906E+03   -0.41411E-01   -0.41380E-01 42520   0.276E+00    0.203E+01
DAV:   7    -0.136118794575E+03    0.30981E+02   -0.49843E+01 32072   0.601E+01    0.239E+01
DAV:   8    -0.135849034483E+03    0.26976E+00   -0.37729E+00 32128   0.167E+01    0.175E+01
DAV:   9    -0.135482781621E+03    0.36625E+00   -0.24714E+00 39448   0.179E+01    0.119E+01
DAV:  10    -0.135339165270E+03    0.14362E+00   -0.21591E+00 34296   0.153E+01    0.541E+00
DAV:  11    -0.135289237494E+03    0.49928E-01   -0.48507E-01 40240   0.852E+00    0.320E+00
DAV:  12    -0.135280878390E+03    0.83591E-02   -0.19399E-01 40296   0.490E+00    0.255E+00
DAV:  13    -0.135275473457E+03    0.54049E-02   -0.89667E-02 37648   0.354E+00    0.192E+00
DAV:  14    -0.135271374134E+03    0.40993E-02   -0.37866E-02 37000   0.238E+00    0.940E-01
DAV:  15    -0.135269749499E+03    0.16246E-02   -0.21789E-02 40856   0.201E+00    0.427E-01
DAV:  16    -0.135269840380E+03   -0.90881E-04   -0.57531E-03 36536   0.699E-01    0.256E-01
DAV:  17    -0.135269634181E+03    0.20620E-03   -0.12387E-03 39928   0.474E-01    0.159E-01
DAV:  18    -0.135269494471E+03    0.13971E-03   -0.10796E-03 36512   0.333E-01    0.855E-02
DAV:  19    -0.135269468621E+03    0.25850E-04   -0.39945E-04 35992   0.139E-01    0.457E-02
DAV:  20    -0.135269452602E+03    0.16019E-04   -0.63537E-05 31592   0.717E-02    0.233E-02
DAV:  21    -0.135269440747E+03    0.11855E-04   -0.27580E-05 31672   0.371E-02    0.135E-02
DAV:  22    -0.135269436686E+03    0.40608E-05   -0.13304E-05 24744   0.248E-02
   1 F= -.13526944E+03 E0= -.13526345E+03  d E =-.119750E-01  mag=     1.3217
  in kB       5.37000     8.29513     6.76044    -0.05375    -0.73729     0.11987
  external pressure =        6.81 kB  Pullay stress =        0.00 kB

CuTe2Cl at 1 GPa, as DFT relaxed it:
Pcca; a 5.001, b 8.015, c 10.258, α 90.0, β 90.0, γ 90.0
Cu 4c 0.000 0.835 0.250
Te 8f 0.345 0.662 0.134
Cl 4d 0.250 0.000 0.386
Cu has 4 Te/Cl at 2.29–2.51 Å; Te–Te contacts of 2.77–2.85 Å.

VASP's OSZICAR for CuTe2Cl at 1 GPa, and the stress from its OUTCAR, to which the script adds a correction for the finite basis (the Pulay stress):
       N       E                     dE             d eps       ncg     rms          rms(c)
DAV:   1    -0.273320074884E+03   -0.27332E+03   -0.54288E+00  2854   0.190E+01    0.739E+00
DAV:   2    -0.273267598062E+03    0.52477E-01   -0.53447E+00  2816   0.375E+01    0.692E+00
DAV:   3    -0.272935141511E+03    0.33246E+00   -0.15599E+00  2744   0.170E+01    0.186E+00
DAV:   4    -0.272948290481E+03   -0.13149E-01   -0.12021E-01  3156   0.258E+00    0.717E-01
DAV:   5    -0.272949114888E+03   -0.82441E-03   -0.10521E-02  2802   0.564E-01    0.216E-01
DAV:   6    -0.272948795485E+03    0.31940E-03   -0.15907E-03  3460   0.394E-01    0.109E-01
DAV:   7    -0.272948873595E+03   -0.78110E-04   -0.66588E-04  3140   0.295E-01    0.844E-02
DAV:   8    -0.272948846490E+03    0.27105E-04   -0.22127E-04  3080   0.199E-01    0.195E-02
DAV:   9    -0.272948852086E+03   -0.55961E-05   -0.42669E-05  2210   0.259E-02    0.228E-02
DAV:  10    -0.272948850998E+03    0.10874E-05   -0.89702E-06  1368   0.367E-02
   1 F= -.27294885E+03 E0= -.27294885E+03  d E =-.243552E-11
  in kB       7.65220     7.55119     7.64269    -0.00000     0.00000     0.00000
  external pressure =        7.62 kB  Pullay stress =        0.00 kB

CuCl at 1 GPa, as DFT relaxed it:
F-43m; a 5.292, b 5.292, c 5.292, α 90.0, β 90.0, γ 90.0
Cu 4b 0.500 0.000 0.000
Cl 4d 0.250 0.250 0.750
Cu has 4 Cl at 2.29 Å.

VASP's OSZICAR for CuCl at 1 GPa, and the stress from its OUTCAR, to which the script adds a correction for the finite basis (the Pulay stress):
       N       E                     dE             d eps       ncg     rms          rms(c)
DAV:   1    -0.174990464871E+02   -0.17499E+02   -0.90418E-01  2112   0.681E+00    0.313E+00
DAV:   2    -0.174501693541E+02    0.48877E-01   -0.10687E+00  2480   0.997E+00    0.173E+00
DAV:   3    -0.174248166793E+02    0.25353E-01   -0.18142E-01  2432   0.361E+00    0.368E-01
DAV:   4    -0.174251436733E+02   -0.32699E-03   -0.33818E-03  2304   0.441E-01    0.181E-01
DAV:   5    -0.174251852126E+02   -0.41539E-04   -0.17688E-04  2784   0.950E-02    0.233E-02
DAV:   6    -0.174251869081E+02   -0.16955E-05   -0.64435E-06  2272   0.130E-02    0.613E-03
DAV:   7    -0.174251874081E+02   -0.50003E-06   -0.57881E-07  2512   0.383E-03
   1 F= -.17425187E+02 E0= -.17425187E+02  d E =-.657483E-33
  in kB       4.74493     4.74493     4.74493     0.00000     0.00000    -0.00000
  external pressure =        4.74 kB  Pullay stress =        0.00 kB

CuCl2 at 1 GPa, as DFT relaxed it:
C2/m; a 6.614, b 3.293, c 11.377, α 90.0, β 102.5, γ 90.0
Cu 2b 0.000 0.500 0.000
Cu 2c 0.000 0.000 0.500
Cl 4i 0.834 0.500 0.378
Cl 4i 0.925 0.000 0.122
Cu has 4 Cl at 2.28 Å.

VASP's OSZICAR for CuCl2 at 1 GPa, and the stress from its OUTCAR, to which the script adds a correction for the finite basis (the Pulay stress):
       N       E                     dE             d eps       ncg     rms          rms(c)
DAV:   1     0.424760818285E+03    0.42476E+03   -0.25148E+04  8816   0.142E+03
DAV:   2    -0.221930863105E+02   -0.44695E+03   -0.40518E+03 10532   0.359E+02
DAV:   3    -0.625380654790E+02   -0.40345E+02   -0.38890E+02 11396   0.118E+02
DAV:   4    -0.648261164353E+02   -0.22881E+01   -0.22783E+01 13820   0.340E+01
DAV:   5    -0.648725005402E+02   -0.46384E-01   -0.46332E-01 11784   0.485E+00
DAV:   6    -0.648761211930E+02   -0.36207E-02   -0.36201E-02 14890   0.119E+00    0.166E+01
DAV:   7    -0.486959736888E+02    0.16180E+02   -0.25212E+01 11204   0.666E+01    0.198E+01
DAV:   8    -0.488459481314E+02   -0.14997E+00   -0.19164E+00 11694   0.108E+01    0.162E+01
DAV:   9    -0.487952488362E+02    0.50699E-01   -0.65348E-01 11270   0.135E+01    0.616E+00
DAV:  10    -0.487444010974E+02    0.50848E-01   -0.12940E-01 15060   0.548E+00    0.210E+00
DAV:  11    -0.487630451567E+02   -0.18644E-01   -0.63121E-02 15274   0.316E+00    0.762E-01
DAV:  12    -0.487595177321E+02    0.35274E-02   -0.15972E-02 13086   0.329E+00    0.471E-01
DAV:  13    -0.487602330267E+02   -0.71529E-03   -0.55928E-03 11864   0.498E-01    0.264E-01
DAV:  14    -0.487603545471E+02   -0.12152E-03   -0.64267E-04 12870   0.280E-01    0.885E-02
DAV:  15    -0.487603968354E+02   -0.42288E-04   -0.52622E-05 13584   0.102E-01    0.484E-02
DAV:  16    -0.487603997770E+02   -0.29416E-05   -0.46695E-05 13546   0.610E-02    0.159E-02
DAV:  17    -0.487604128770E+02   -0.13100E-04   -0.95394E-06 11500   0.319E-02    0.726E-03
DAV:  18    -0.487604140856E+02   -0.12086E-05   -0.61203E-07  6454   0.113E-02
   1 F= -.48760414E+02 E0= -.48760414E+02  d E =-.128006E-25  mag=     2.0000
  in kB       6.91675     6.28651     7.15514    -0.00000     0.00000     0.00465
  external pressure =        6.79 kB  Pullay stress =        0.00 kB

NaCl at 1 GPa, as DFT relaxed it:
Fm-3m; a 5.494, b 5.494, c 5.494, α 90.0, β 90.0, γ 90.0
Na 4b 0.500 0.000 0.000
Cl 4a 0.000 0.000 0.000
Na has 6 Cl at 2.75 Å.

VASP's OSZICAR for NaCl at 1 GPa, and the stress from its OUTCAR, to which the script adds a correction for the finite basis (the Pulay stress):
       N       E                     dE             d eps       ncg     rms          rms(c)
DAV:   1    -0.133113358949E+02   -0.13311E+02   -0.29157E-01  1648   0.259E+00    0.758E-01
DAV:   2    -0.133100288116E+02    0.13071E-02   -0.81950E-03  1584   0.587E-01    0.479E-01
DAV:   3    -0.133095487510E+02    0.48006E-03   -0.21453E-03  1552   0.371E-01    0.489E-02
DAV:   4    -0.133094071178E+02    0.14163E-03   -0.21230E-04  1744   0.109E-01    0.271E-02
DAV:   5    -0.133093490717E+02    0.58046E-04   -0.62738E-06  1600   0.152E-02    0.396E-03
DAV:   6    -0.133093224609E+02    0.26611E-04   -0.12050E-06  1696   0.479E-03    0.204E-03
DAV:   7    -0.133093215339E+02    0.92706E-06   -0.36750E-08  1152   0.132E-03    0.167E-03
DAV:   8    -0.133093241264E+02   -0.25925E-05   -0.17076E-08  1024   0.422E-04    0.129E-04
DAV:   9    -0.133093242390E+02   -0.11264E-06   -0.11760E-09   800   0.239E-04
   1 F= -.13309324E+02 E0= -.13309324E+02  d E =-.205319E-11
  in kB      10.04089    10.04089    10.04089     0.00000     0.00000    -0.00000
  external pressure =       10.04 kB  Pullay stress =        0.00 kB
